# Optical properties: Sr4Cu8Si5Se3O24, polymorph S8

The nominal charges in Sr4Cu8Si5Se3O24 are Sr +2, Cu +1, Si +4, Se +4 and O -2.

Optical properties of Sr4Cu8Si5Se3O24 in polymorph S8
Structure: S8 (P1), 44 atoms
Method: independent electrons in r²SCAN+rVV10, shifted by 1.28 eV to HSE06's gap
Left out: excitons, local fields (not in the ±; a field response has them), transitions that need a phonon, spin–orbit coupling in the spectrum, bands over 22 eV up


VASP, static dielectric tensor before the shift
     E(ev)        X           Y           Z          XY          YZ          ZX
    0.000000    3.706594    3.997157    3.883928    0.022165    0.069252    0.007753

VASP, HSE06's levels at the band edges (eV)
 k-point     7 :       0.0000    0.5000    0.5000
  band No.  band energies     occupation
    154       3.1675      2.00000
    155       3.4268      2.00000
    156       6.8749      0.00000
    157       7.1174      0.00000
 k-point     5 :       0.0000    0.0000    0.5000
  band No.  band energies     occupation
    154       3.1534      2.00000
    155       3.4068      2.00000
    156       6.7102      0.00000
    157       6.9510      0.00000

Direct transitions in r²SCAN+rVV10, with oscillator strengths f along x, y, z
lowest: 2.043 eV at (0, 0, 0.5), (Cu d 78% and O p 13%) → (O p 27%, Cu d 24% and Se p 18%), f = 0.0024, 0.0032, 0.0901

First and highest prominent peaks of the mean ε₂ below 13 eV
5.46 eV: 2.22, Cu d → O p 25% and Cu d → Se p 17%
7.48 eV: 2.74, O p → O p 13% and Cu d → O p 12%
12.12 eV: 3.01, O p → Sr d 22% and O p → O p 15%

Highest prominent peak of the loss function below 23 eV
22.6 eV: 0.83
the last 2 eV aren't reliable (no local fields, and the bands are running out)

Colour of daylight after 10 µm (CIELAB)
after the shift: L* 100, a* 0, b* 0
with no shift: L* 47, a* 79, b* 80

Values (± is the change between k-meshes, and at least the last digit)
Gap in r²SCAN+rVV10 (eV): 2.01
Gap in HSE06 (eV): 3.28 ± 0.01
Least direct gap after the shift (eV): 3.32 ± 0.01
Gap in HSE06 with r²SCAN's spin–orbit change (eV): 3.26 ± 0.01
Mean electronic permittivity after the shift: 3.41 ± 0.06
Most that the missing bands could add to it, by the sum rule: 0.72
Mean permittivity with no shift: 3.86
Mean index at 589 nm: 1.906 ± 0.017
Birefringence at 589 nm without local fields: 0.080 ± 0.004
Abbe number: 18 ± 1
Energy at which absorption first reaches 1 per µm (eV): 3.37 ± 0.02
Absorption 0.5 eV above the least direct gap (1/µm): 6.6 ± 0.9
Exciton's radius in the hydrogen model (Å): 1.1 (under the model's least radius, 8; binding: no value)
Ideal solar efficiency of a 500 nm film (%): 1.6 ± 0.2
Solar limit of a perfect absorber with the same gap (%): 2.4 ± 0.1



Wall time and hardware
Rough PBE steps, only to start the orbitals (for the spectrum), in VASP at 600 eV, 44 atoms of S8 (P1), 10 k-points, 196 bands: 321 s on 16 CPU cores (Intel(R) Xeon(R) Processor)
r²SCAN+rVV10, self-consistent (for the spectrum), in VASP at 600 eV, 44 atoms of S8 (P1), 10 k-points, 196 bands: 571 s on 16 CPU cores (Intel(R) Xeon(R) Processor)
r²SCAN+rVV10, dielectric function at the held density (for the spectrum), in VASP at 600 eV, 44 atoms of S8 (P1), 5 k-points, 336 bands: 230 s on 16 CPU cores (Intel(R) Xeon(R) Processor)
r²SCAN+rVV10, dielectric function at the held density (for the spectrum), in VASP at 600 eV, 44 atoms of S8 (P1), 20 k-points, 336 bands: 787 s on 16 CPU cores (Intel(R) Xeon(R) Processor)
r²SCAN+rVV10, dipoles at single k-points at the held density (for the spectrum), in VASP at 600 eV, 44 atoms of S8 (P1), 3 k-points, 208 bands: 214 s on 16 CPU cores (Intel(R) Xeon(R) Processor)
Rough PBE steps, only to start the orbitals (for HSE06's gap), in VASP at 500 eV, 44 atoms of S8 (P1), 8 k-points, 196 bands: 129 s on 16 CPU cores (AMD EPYC)
r²SCAN, self-consistent (for HSE06's gap), in VASP at 500 eV, 44 atoms of S8 (P1), 8 k-points, 196 bands: 259 s on 16 CPU cores (AMD EPYC)
r²SCAN, continued with the band edges' points (for HSE06's gap), in VASP at 500 eV, 44 atoms of S8 (P1), 9 k-points, 196 bands: 213 s on 16 CPU cores (AMD EPYC)
HSE06, self-consistent from converged r²SCAN orbitals (for HSE06's gap), in VASP at 500 eV, 44 atoms of S8 (P1), 9 k-points, 176 bands: 5189 s on 16 CPU cores (AMD EPYC)
Rough PBE steps, only to start the orbitals (for the error bar of HSE06's gap), in VASP at 500 eV, 44 atoms of S8 (P1), 4 k-points, 195 bands: 78 s on 16 CPU cores (AMD EPYC)
r²SCAN, self-consistent (for the error bar of HSE06's gap), in VASP at 500 eV, 44 atoms of S8 (P1), 4 k-points, 195 bands: 167 s on 16 CPU cores (AMD EPYC)
r²SCAN, continued with the band edges' points (for the error bar of HSE06's gap), in VASP at 500 eV, 44 atoms of S8 (P1), 6 k-points, 196 bands: 191 s on 16 CPU cores (AMD EPYC)
HSE06, self-consistent from converged r²SCAN orbitals (for the error bar of HSE06's gap), in VASP at 500 eV, 44 atoms of S8 (P1), 6 k-points, 176 bands: 1357 s on 16 CPU cores (AMD EPYC)
Rough PBE steps, only to start the orbitals (for the spin–orbit change), in VASP at 500 eV, 44 atoms of S8 (P1), 4 k-points, 195 bands: 54 s on 16 CPU cores (Intel(R) Xeon(R) Processor)
r²SCAN, self-consistent (for the spin–orbit change), in VASP at 500 eV, 44 atoms of S8 (P1), 4 k-points, 195 bands: 116 s on 16 CPU cores (Intel(R) Xeon(R) Processor)
r²SCAN, continued with the band edges' points (for the spin–orbit change), in VASP at 500 eV, 44 atoms of S8 (P1), 6 k-points, 196 bands: 140 s on 16 CPU cores (Intel(R) Xeon(R) Processor)
Rough PBE steps, only to start the orbitals of spinors (for the spin–orbit change), in VASP at 500 eV, 44 atoms of S8 (P1), 4 k-points, 390 bands: 208 s on 16 CPU cores (Intel(R) Xeon(R) Processor)
r²SCAN with spin–orbit coupling, self-consistent (for the spin–orbit change), in VASP at 500 eV, 44 atoms of S8 (P1), 4 k-points, 390 bands: 564 s on 16 CPU cores (Intel(R) Xeon(R) Processor)
r²SCAN with spin–orbit coupling, continued with the band edges' points (for the spin–orbit change), in VASP at 500 eV, 44 atoms of S8 (P1), 6 k-points, 390 bands: 729 s on 16 CPU cores (Intel(R) Xeon(R) Processor)

Further known sources of error: the limited number of empty bands.
